# Thermal expansion and heat capacity: Na2Li2TiSiF12, polymorph S51

The nominal charges in Na2Li2TiSiF12 are Na +1, Li +1, Ti +4, Si +4 and F -1.

Thermal expansion and heat capacity of polymorph S51, from harmonic phonons in the learned potential
| At 300 K | Value | Error bar | The bar covers |
| --- | --- | --- | --- |
| Volume expansion, first order (10⁻⁶/K) | 76.2 | ±8.2 | supercell, mesh and strain; the two theories |
| Volume expansion, quasi-harmonic over volume (10⁻⁶/K) | 84.4 | ±13.1 | the two theories; the fit's range |
| Grüneisen parameter, αBV/Cv | 1.23 | ±0.13 | supercell, mesh and strain; the two theories |
| Cp (J/(K mol of atoms)) | 20.17 | ±0.12 | supercell, mesh and strain; the expansion's bar |
| Vibrational entropy (J/(K mol of atoms)) | 20.96 | ±0.07 | supercell, mesh and strain |
| Static bulk modulus (GPa) | 46.5 | ±0.1 | supercell, mesh and strain |
| Bulk modulus, quasi-harmonic over volume (GPa) | 40.1 | ±2.7 | the fit's range |
| Cp (J/(g K)) | 0.998 | ±0.006 | supercell, mesh and strain; the expansion's bar |
| Debye temperature of the hot limit, from the mean square frequency (K) | 724 | not calculated | nothing |

Linear expansion of S51 at 300 K, to first order (10⁻⁶/K)
| Run | Along a | Along b | Along c | Least principal value | Middle | Greatest |
| --- | --- | --- | --- | --- | --- | --- |
| Main | 24.0 | 28.1 | 24.1 | 22.1 | 26.0 | 28.1 |
| Repeated with other settings | 23.3 | 27.4 | 24.5 | 19.6 | 27.4 | 28.2 |

Against temperature
| T (K) | Volume expansion, first order (10⁻⁶/K) | Volume expansion, quasi-harmonic over volume (10⁻⁶/K) | Cp, first order (J/(g K)) | Bulk modulus, quasi-harmonic over volume (GPa) |
| --- | --- | --- | --- | --- |
| 100 | 39.9 | 41.2 | 0.425 | 43.9 |
| 200 | 66.0 | 70.4 | 0.799 | 42.1 |
| 300 | 76.2 | 84.4 | 0.998 | 40.1 |
| 400 | 80.9 | none | 1.108 | none |
| 600 | 84.8 | none | 1.221 | none |

Sources of the error bar on the first-order volume expansion of S51, added in quadrature
| Source | Arithmetic | Change (10⁻⁶/K) |
| --- | --- | --- |
| supercell, mesh and strain | 75.21 − 76.22 | −1.01 |
| the two theories | 84.36 − 76.22 | 8.14 |

Limits and warnings
No bar covers anharmonicity beyond the quasi-harmonic level or the functional's error.
With the force constants interpolated between the supercell's own wave vectors, S51 has imaginary modes down to 0.96i THz, which are left out of any sum that meets them. At q = (1/2, 0, 0) in the conventional cell's reciprocal axes, interpolation gives 0.96i THz, and a supercell that holds that wave vector gives 1.98 THz. So that mode is an artefact of the interpolation. False softness tends to overstate the atoms' thermal motion, and makes other values that hang on the lowest modes less sure.
In S51 41% of the rms force at 600 K isn't harmonic, so its values at that temperature and above are rough.
For Li in S51 48% of the rms force isn't harmonic at 300 K, so that element's motion is rough from there.
No separate long-range electric term is added to the phonons, so the splitting of longitudinal from transverse optical modes is missing at Γ and rough near it.
Values above room temperature assume that the phase survives.

Wall time and hardware
The relaxation and the phonons at rest, under strain and at each volume, with their tests, in the learned potential, for S51 (36 atoms in the cell): 22 s on one H100 and 20 CPU cores, both shared with up to five other calculations.
